# A search under pressure: Pd2SCl6

DFT here is VASP in r²SCAN+rVV10.

S2 at 1 GPa, as DFT relaxed it:
P-1; a 7.248, b 7.649, c 8.630, α 115.7, β 98.0, γ 96.8
Pd 2i 0.628 0.062 0.695
Pd 1c 0.000 0.500 0.000
Pd 1e 0.500 0.500 0.000
S 2i 0.340 0.223 0.311
Cl 2i 0.897 0.695 0.605
Cl 2i 0.685 0.067 0.333
Cl 2i 0.733 0.872 0.953
Cl 2i 0.246 0.608 0.899
Cl 2i 0.450 0.638 0.283
Cl 2i 0.951 0.198 0.752
Pd has 4 S/Cl at 2.20–2.36 Å; S–Cl contacts of 2.02–2.03 Å.

VASP's OSZICAR for S2 at 1 GPa, and the stress from its OUTCAR, to which the script adds a correction for the finite basis (the Pulay stress):
       N       E                     dE             d eps       ncg     rms          rms(c)
DAV:   1    -0.178829239095E+03   -0.17883E+03   -0.36381E+00  5578   0.102E+01    0.290E+00
DAV:   2    -0.178841951594E+03   -0.12712E-01   -0.29134E-01  9816   0.349E+00    0.211E+00
DAV:   3    -0.178842271682E+03   -0.32009E-03   -0.24314E-02  8616   0.149E+00    0.107E+00
DAV:   4    -0.178843019920E+03   -0.74824E-03   -0.90720E-03  8856   0.947E-01    0.196E-01
DAV:   5    -0.178843044993E+03   -0.25073E-04   -0.11833E-03  8667   0.273E-01    0.955E-02
DAV:   6    -0.178843038391E+03    0.66018E-05   -0.20640E-04  9096   0.117E-01    0.419E-02
DAV:   7    -0.178843044100E+03   -0.57086E-05   -0.27970E-05  6628   0.543E-02    0.179E-02
DAV:   8    -0.178843045553E+03   -0.14529E-05   -0.65889E-06  3744   0.238E-02
   1 F= -.17884305E+03 E0= -.17884305E+03  d E =-.765036E-28
  in kB       7.65255     7.89524     7.80737    -0.20561    -0.05743    -0.04130
  external pressure =        7.79 kB  Pullay stress =        0.00 kB

S48 at 1 GPa, as DFT relaxed it:
P1; a 3.754, b 6.495, c 16.234, α 84.2, β 90.0, γ 89.5
Pd 0.516 0.423 0.838
Pd 0.017 0.099 0.157
Pd 0.016 0.923 0.838
Pd 0.517 0.598 0.157
S 0.614 0.267 0.459
S 0.113 0.751 0.536
Cl 0.275 0.976 0.604
Cl 0.261 0.154 0.922
Cl 0.767 0.370 0.072
Cl 0.774 0.692 0.756
Cl 0.268 0.827 0.242
Cl 0.761 0.193 0.753
Cl 0.269 0.328 0.240
Cl 0.273 0.654 0.923
Cl 0.767 0.870 0.074
Cl 0.771 0.531 0.393
Cl 0.294 0.488 0.601
Cl 0.799 0.042 0.392
Pd has 4 Cl at 2.31–2.32 Å; S–Cl contacts of 2.02–2.03 Å.

VASP's OSZICAR for S48 at 1 GPa, and the stress from its OUTCAR, to which the script adds a correction for the finite basis (the Pulay stress):
       N       E                     dE             d eps       ncg     rms          rms(c)
DAV:   1    -0.182560324371E+03   -0.18256E+03   -0.18100E+01  9200   0.189E+01    0.134E+01
DAV:   2    -0.194482433488E+03   -0.11922E+02   -0.24340E+02 10128   0.608E+01    0.351E+01
DAV:   3    -0.180170189233E+03    0.14312E+02   -0.16434E+02  9549   0.374E+01    0.149E+01
DAV:   4    -0.178755863010E+03    0.14143E+01   -0.27125E+01  9264   0.233E+01    0.564E+00
DAV:   5    -0.178603791115E+03    0.15207E+00   -0.16042E+00  8680   0.952E+00    0.399E+00
DAV:   6    -0.178543051859E+03    0.60739E-01   -0.30254E-01  9632   0.281E+00    0.292E+00
DAV:   7    -0.178491738101E+03    0.51314E-01   -0.36562E-02  9960   0.137E+00    0.221E+00
DAV:   8    -0.178419777478E+03    0.71961E-01   -0.10571E-01  9208   0.250E+00    0.830E-01
DAV:   9    -0.178414358559E+03    0.54189E-02   -0.66249E-02 10392   0.148E+00    0.513E-01
DAV:  10    -0.178404949297E+03    0.94093E-02   -0.93637E-03 10288   0.998E-01    0.268E-01
DAV:  11    -0.178400445770E+03    0.45035E-02   -0.74982E-03 10680   0.692E-01    0.175E-01
DAV:  12    -0.178399722891E+03    0.72288E-03   -0.40689E-03  9152   0.313E-01    0.161E-01
DAV:  13    -0.178399414114E+03    0.30878E-03   -0.28669E-04  8832   0.114E-01    0.148E-01
DAV:  14    -0.178397967996E+03    0.14461E-02   -0.47238E-04 10600   0.322E-01    0.966E-02
DAV:  15    -0.178396241719E+03    0.17263E-02   -0.27710E-03 10504   0.792E-01    0.109E-01
DAV:  16    -0.178396455170E+03   -0.21345E-03   -0.24499E-03  7855   0.152E-01    0.651E-02
DAV:  17    -0.178396439328E+03    0.15842E-04   -0.10993E-04  8320   0.898E-02    0.591E-02
DAV:  18    -0.178396421479E+03    0.17849E-04   -0.22912E-05  5582   0.689E-02    0.475E-02
DAV:  19    -0.178396407702E+03    0.13777E-04   -0.76798E-05  8368   0.970E-02    0.341E-02
DAV:  20    -0.178396410621E+03   -0.29187E-05   -0.61672E-05  7885   0.413E-02    0.209E-02
DAV:  21    -0.178396411010E+03   -0.38925E-06   -0.15153E-06  3920   0.119E-02
   1 F= -.17839641E+03 E0= -.17839641E+03  d E =-.175221E-31
  in kB       7.63250     7.38021     7.84713     0.04010    -0.10082     0.05413
  external pressure =        7.62 kB  Pullay stress =        0.00 kB

S14 at 1 GPa, as DFT relaxed it:
P-1; a 7.644, b 8.659, c 14.062, α 77.3, β 83.8, γ 65.2
Pd 2i 0.658 0.822 0.832
Pd 2i 0.345 0.211 0.689
Pd 1h 0.500 0.500 0.500
Pd 2i 0.506 0.522 0.747
Pd 1e 0.500 0.500 0.000
S 2i 0.072 0.202 0.658
S 2i 0.890 0.785 0.927
Cl 2i 0.999 0.964 0.883
Cl 2i 0.221 0.195 0.845
Cl 2i 0.105 0.568 0.888
Cl 2i 0.908 0.462 0.622
Cl 2i 0.288 0.603 0.624
Cl 2i 0.720 0.435 0.873
Cl 2i 0.837 0.849 0.694
Cl 2i 0.098 0.125 0.530
Cl 2i 0.610 0.233 0.744
Cl 2i 0.481 0.780 0.977
Cl 2i 0.419 0.815 0.740
Cl 2i 0.461 0.242 0.529
Pd has 4 S/Cl at 2.20–2.38 Å; S–Cl contacts of 2.01–2.04 Å.

VASP's OSZICAR for S14 at 1 GPa, and the stress from its OUTCAR, to which the script adds a correction for the finite basis (the Pulay stress):
       N       E                     dE             d eps       ncg     rms          rms(c)
DAV:   1    -0.357527216034E+03   -0.35753E+03   -0.69884E+00  5992   0.104E+01    0.413E+00
DAV:   2    -0.357561246478E+03   -0.34030E-01   -0.62153E-01 10168   0.411E+00    0.303E+00
DAV:   3    -0.357561520103E+03   -0.27362E-03   -0.40090E-02  9062   0.155E+00    0.187E+00
DAV:   4    -0.357563886512E+03   -0.23664E-02   -0.23227E-02  9376   0.891E-01    0.312E-01
DAV:   5    -0.357563825073E+03    0.61439E-04   -0.28663E-03  8858   0.363E-01    0.142E-01
DAV:   6    -0.357563798302E+03    0.26771E-04   -0.46732E-04  9296   0.148E-01    0.832E-02
DAV:   7    -0.357563816686E+03   -0.18384E-04   -0.12986E-04  8078   0.655E-02    0.364E-02
DAV:   8    -0.357563813877E+03    0.28087E-05   -0.13117E-05  4024   0.272E-02
   1 F= -.35756381E+03 E0= -.35756381E+03  d E =-.765121E-14
  in kB       7.66016     7.85628     7.34386     0.06372     0.02816     0.23393
  external pressure =        7.62 kB  Pullay stress =        0.00 kB

PdCl2 at 1 GPa, as DFT relaxed it:
P21/c; a 5.429, b 3.751, c 6.449, α 90.0, β 107.7, γ 90.0
Pd 2d 0.500 0.500 0.000
Cl 4e 0.763 0.743 0.815
Pd has 4 Cl at 2.31 Å.

VASP's OSZICAR for PdCl2 at 1 GPa, and the stress from its OUTCAR, to which the script adds a correction for the finite basis (the Pulay stress):
       N       E                     dE             d eps       ncg     rms          rms(c)
DAV:   1    -0.692835883664E+02   -0.69284E+02   -0.12849E+00  5464   0.114E+01    0.186E+00
DAV:   2    -0.692798074316E+02    0.37809E-02   -0.86331E-02  7072   0.476E+00    0.116E+00
DAV:   3    -0.692811134238E+02   -0.13060E-02   -0.84142E-03  6824   0.121E+00    0.760E-01
DAV:   4    -0.692818411614E+02   -0.72774E-03   -0.26335E-03  6504   0.480E-01    0.122E-01
DAV:   5    -0.692818332212E+02    0.79401E-05   -0.28365E-04  7032   0.217E-01    0.543E-02
DAV:   6    -0.692818361763E+02   -0.29551E-05   -0.52512E-05  6928   0.857E-02    0.243E-02
DAV:   7    -0.692818359523E+02    0.22404E-06   -0.69578E-06  5096   0.260E-02
   1 F= -.69281836E+02 E0= -.69281836E+02  d E =-.970347E-21
  in kB       6.81043     6.82359     6.85909     0.00000     0.00000    -0.08467
  external pressure =        6.83 kB  Pullay stress =        0.00 kB

PdS2Cl6 at 1 GPa, as DFT relaxed it:
P-1; a 4.770, b 5.845, c 7.919, α 102.0, β 97.6, γ 100.3
Pd 1h 0.500 0.500 0.500
S 2i 0.804 0.788 0.720
Cl 2i 0.214 0.306 0.049
Cl 2i 0.835 0.610 0.329
Cl 2i 0.444 0.962 0.264
Pd has 4 S/Cl at 2.28–2.31 Å; S–Cl contacts of 2.02–2.03 Å.

VASP's OSZICAR for PdS2Cl6 at 1 GPa, and the stress from its OUTCAR, to which the script adds a correction for the finite basis (the Pulay stress):
       N       E                     dE             d eps       ncg     rms          rms(c)
DAV:   1    -0.752273930053E+02   -0.75227E+02   -0.17093E+00  3894   0.112E+01    0.236E+00
DAV:   2    -0.751925395121E+02    0.34853E-01   -0.20154E-01  5320   0.766E+00    0.141E+00
DAV:   3    -0.751915376994E+02    0.10018E-02   -0.33112E-02  4694   0.243E+00    0.910E-01
DAV:   4    -0.751916833743E+02   -0.14567E-03   -0.10114E-02  4248   0.581E-01    0.157E-01
DAV:   5    -0.751916450641E+02    0.38310E-04   -0.16331E-03  5054   0.457E-01    0.764E-02
DAV:   6    -0.751916180991E+02    0.26965E-04   -0.24781E-04  5208   0.204E-01    0.381E-02
DAV:   7    -0.751916201030E+02   -0.20039E-05   -0.43520E-05  4128   0.370E-02    0.131E-02
DAV:   8    -0.751916234297E+02   -0.33267E-05   -0.77032E-06  3208   0.180E-02    0.391E-03
DAV:   9    -0.751916227682E+02    0.66143E-06   -0.13181E-06  2242   0.123E-02
   1 F= -.75191623E+02 E0= -.75191623E+02  d E =-.166824E-66
  in kB       9.01106     8.75124     8.76275     0.00707     0.16050     0.16257
  external pressure =        8.84 kB  Pullay stress =        0.00 kB
